# A shear to the peak of the stress for S18: KRbNb3TlO9

Its self-consistent runs. A gap that is reported also takes in k-points off these meshes
| Program | Functional | Cutoff (eV) | Cell | Å³/atom | k-points | Energy (eV) | Band edges on its mesh (eV) | Pressure (GPa) | Largest force (eV/Å) |
| --- | --- | --- | --- | --- | --- | --- | --- | --- | --- |
| Our DFT code | r2scan+rvv10 | 500 | Rb2K2Tl2Nb6O18 | 13.345 | 26 | −70180.72777 | 9.4388 11.1925 | −0.141 | 0.0014 |
| Our DFT code | r2scan+rvv10 | 500 | Rb2K2Tl2Nb6O18 | 13.478 | 26 | −70180.71063 | 9.2428 11.0422 | −1.227 | 0.0016 |
| Our DFT code | r2scan+rvv10 | 500 | Rb2K2Tl2Nb6O18 | 13.478 | 26 | −70180.70730 | 9.2524 11.0566 | −1.227 | 0.0020 |
| Our DFT code | r2scan+rvv10 | 500 | Rb2K2Tl2Nb6O18 | 13.478 | 26 | −70180.71185 | 9.2639 11.0475 | −1.234 | 0.0015 |
| Our DFT code | r2scan+rvv10 | 500 | Rb2K2Tl2Nb6O18 | 13.345 | 26 | −70180.71656 | 9.4407 11.1892 | −0.100 | 0.0014 |
| Our DFT code | r2scan+rvv10 | 500 | Rb2K2Tl2Nb6O18 | 13.345 | 26 | −70180.71667 | 9.4375 11.2071 | −0.099 | 0.0003 |
| Our DFT code | r2scan+rvv10 | 500 | Rb2K2Tl2Nb6O18 | 13.319 | 26 | −70180.70320 | 9.5261 11.0665 | 1.050 | 0.0013 |
| Our DFT code | r2scan+rvv10 | 500 | Rb2K2Tl2Nb6O18 | 13.335 | 26 | −70180.72839 | 9.4630 11.1573 | −0.042 | 0.0007 |
| Our DFT code | r2scan+rvv10 | 500 | Rb2K2Tl2Nb6O18 | 13.337 | 26 | −70180.72907 | 9.4493 11.1672 | −0.068 | 0.0016 |
| Our DFT code | r2scan+rvv10 | 500 | Rb2K2Tl2Nb6O18 | 13.337 | 26 | −70180.72999 | 9.4520 11.1402 | −0.057 | 0.0012 |
| Our DFT code | r2scan+rvv10 | 500 | Rb2K2Tl2Nb6O18 | 13.331 | 26 | −70180.73091 | 9.4904 11.0215 | 0.450 | 0.0017 |
| Our DFT code | r2scan+rvv10 | 500 | Rb2K2Tl2Nb6O18 | 13.337 | 26 | −70180.73067 | 9.4562 11.1115 | −0.048 | 0.0004 |
| Our DFT code | r2scan+rvv10 | 500 | Rb2K2Tl2Nb6O18 | 13.338 | 26 | −70180.73126 | 9.4580 11.0919 | −0.038 | 0.0007 |
| Our DFT code | r2scan+rvv10 | 500 | Rb2K2Tl2Nb6O18 | 13.340 | 26 | −70180.73344 | 9.4629 11.0232 | 0.010 | 0.0008 |
| Our DFT code | r2scan+rvv10 | 500 | Rb2K2Tl2Nb6O18 | 13.347 | 26 | −70180.54356 | 9.5043 11.1889 | 2.106 | 0.0006 |
| Our DFT code | r2scan+rvv10 | 500 | Rb2K2Tl2Nb6O18 | 13.348 | 26 | −70180.73384 | 9.4543 11.0051 | −0.048 | 0.0016 |
| Our DFT code | r2scan+rvv10 | 500 | Rb2K2Tl2Nb6O18 | 13.350 | 26 | −70180.73426 | 9.4518 10.9974 | −0.052 | 0.0011 |
| Our DFT code | r2scan+rvv10 | 500 | Rb2K2Tl2Nb6O18 | 13.374 | 26 | −70180.70271 | 9.4358 11.0417 | 0.633 | 0.0012 |
